# Excerpts of the magnetic runs: V2CrGeF20 (part 2 of 5)

These runs are our DFT code's, and start from VASP's structure. Unless another functional is named they are based on r²SCAN, with a Hubbard U where the polymorph has one.

The nominal charges in V2CrGeF20 are V +5, Cr +6, Ge +4 and F -1.

Our DFT code, the lowest of the runs with spin–orbit coupling, polymorph S639. Fully relativistic potentials give this energy a zero of its own.
  R²SCAN+U gives a shell that isn't half full too little orbital moment, in an f shell by several times, so its orbital and total
  moments here are unreliable
Magnetization: |M| = 0.0000 μB,  M = (+0.0000, -0.0000, +0.0000) μB
E sigma→0 (E₀):  -59416.206443 eV
--- Hubbard shell moments (per corrected site; Tr N in electrons; μ in μ_B) ---
  shell 0 (Cr): Tr N=3.8263  μ_S=(+0.7187, +0.9950, -1.5730)  μ_L=(-0.0162, -0.0226, +0.0356)  μ=(+0.7025, +0.9724, -1.5374)
  shell 1 (Cr): Tr N=3.8263  μ_S=(-0.7187, -0.9950, +1.5730)  μ_L=(+0.0162, +0.0226, -0.0356)  μ=(-0.7025, -0.9724, +1.5374)

Our DFT code, high-frequency dielectric tensor by linear response in HSE06, polymorph S639, and the hybrid's share of exact exchange
  2.211    0.012    0.001
  0.012    2.198   -0.000
  0.001   -0.000    2.096
3 / trace = 3 / 6.505 = 0.461

On the structure relaxed in r2SCAN+EpsX+D4, polymorph S639 (48 atoms, P1, 13.856 Å³ an atom). The gaps are between the points of a coarse k-mesh, and so are upper limits
method and order                E (eV)        gap (eV)  net moment (μB)  moments (μB)
r2SCAN+EpsX+D4, lowest order    -59378.5664   8.048     0.0              Cr +1.58,-1.58
r2SCAN+EpsX+D4, parallel spins  -59378.56613  7.981     4.0              Cr +1.58,+1.58
HSE06+D4, lowest order          -59318.57574  3.601     0.0              Cr +1.52,-1.52

The lowest order's own cell after that relaxation, and its moments over 0.3 μB, polymorph S639
a =  -5.0165  -0.0165  -0.0008  (Å; length 5.017)
b =   0.0491  10.3378   0.3736  (Å; length 10.345)
c =  -2.1493   3.1594 -12.7107  (Å; length 13.273)
element  fractional position   moment (μB)
Cr       0.8994 0.6889 0.3612  +1.58
Cr       0.8994 0.1889 0.3612  -1.58

Starting structure, polymorph S659, as r²SCAN+rVV10 relaxed it
atoms  volume (Å³ an atom)
24     13.373

Our DFT code, linear response in r²SCAN+U, polymorph S659, in a first state, with U in = Cr 4.0 eV, cell repeated 2×2×1
Crystal: 96 atoms, lattice volume = 1283.793 Å³
Cr (atom 22 and its equivalents): n₀ = 3.8534, χ₀ = -0.3165 eV⁻¹, χ = -0.1283 eV⁻¹, U = 4.633 eV

Our DFT code, linear response in r²SCAN+U, polymorph S659, in the lowest state of the search below, with U in = Cr 4.63 eV, cell repeated 2×2×1
Crystal: 96 atoms, lattice volume = 1283.793 Å³
Cr (atom 22 and its equivalents): n₀ = 3.8365, χ₀ = -0.3122 eV⁻¹, χ = -0.1273 eV⁻¹, U = 4.655 eV

U by element, polymorph S659. The U used comes from the state before the last search, as the mean over that element's sites, and the last column is how far it moves when recalculated in that search's lowest state
element  U used (eV)  from             change (eV)
Cr       4.63         linear response  0.03

Occupation-matrix control in r²SCAN+U, polymorph S659, Cr with 0 electrons: 1 of 1 starts converged (the shell has 1 high-spin filling), and the lowest 1 are listed. Heights are counted from the state that the search began with, which lies below them all
start           above lowest (eV an ion)  gap (eV)  moments (μB)
↑ none, ↓ none  2.0147                    1.76      Cr +0.00

Our DFT code, U-ramping in r²SCAN+U, polymorph S659 (some columns)
ramp step   1: up U = 0.0000 eV  F+E_penalty+E_count = -29717.85812680 eV  (n_scf = 25, accepted)
ramp step   2: up U = 0.2500 eV  F+E_penalty+E_count = -29717.66363014 eV  (n_scf = 10, accepted)
ramp step   3: up U = 0.5000 eV  F+E_penalty+E_count = -29717.46993354 eV  (n_scf = 10, accepted)
ramp step   4: up U = 1.0000 eV  F+E_penalty+E_count = -29717.08486384 eV  (n_scf = 12, accepted)
ramp step   5: up U = 1.5000 eV  F+E_penalty+E_count = -29716.70280495 eV  (n_scf = 12, accepted)
ramp step   6: up U = 2.2500 eV  F+E_penalty+E_count = -29716.13522842 eV  (n_scf = 14, accepted)
ramp step   7: up U = 3.0000 eV  F+E_penalty+E_count = -29715.57418648 eV  (n_scf = 14, accepted)
ramp step   8: up U = 3.7500 eV  F+E_penalty+E_count = -29715.01966649 eV  (n_scf = 15, accepted)
ramp step   9: up U = 4.5000 eV  F+E_penalty+E_count = -29714.47170574 eV  (n_scf = 16, accepted)
ramp step  10: up U = 4.6300 eV  F+E_penalty+E_count = -29714.37739746 eV  (n_scf = 11, accepted)

The routes to the ground state at that U, polymorph S659. Each is named for its start, which the run is free to leave. The fillings tried have the nominal charge's count of electrons, or one within an electron of it. Where none of them beat the state that the search began with, an element's lowest filling is that state's
route                          E (eV)        gap (eV)  moments (μB)
lowest of all                  -29714.3774   2.341     Cr +1.63
each element's lowest filling  -29714.37739  2.34      Cr +1.63
Our code's search              -29714.3774   2.34      Cr +1.63
U-ramping                      -29714.3774   2.341     Cr +1.63

The state that goes on, after relaxation of the cell and atoms in r²SCAN+U+D4, polymorph S659
state      atoms  volume (Å³ an atom)  space group  E (eV)        gap (eV)  moments (μB)
filling 1  24     13.941               P1           -29715.38933  2.295     Cr +1.65

The primitive cell to which the supercells and wavevectors below refer, and its spins, polymorph S659
a =   4.9509   0.0150  -0.0097  (Å; length 4.951)
b =  -0.0216   5.2360   0.0333  (Å; length 5.236)
c =  -1.2720  -1.7736  12.8978  (Å; length 13.081)
element  fractional position   moment (μB)
Cr       0.7678 0.9390 0.6561  +1.65

Collinear spin orders in r²SCAN+U, polymorph S659: the lowest 14 of 24, each against parallel spins in its own supercell (rows of the matrix on the primitive cell)
supercell    spins  above parallel (meV a primitive cell)  gap (eV)
100/020/001  ud     -0.043                                 2.34
100/012/004  udud   -0.043                                 2.34
100/011/002  ud     -0.043                                 2.34
100/012/003  uud    -0.028                                 2.30
100/040/001  uudd   -0.021                                 2.30
100/021/002  uudd   -0.021                                 2.30
100/010/002  ud     0.000                                  2.25
103/012/004  udud   0.033                                  2.34
201/011/002  udud   0.034                                  2.34
210/020/001  udud   0.034                                  2.34
101/013/004  udud   0.056                                  2.31
101/011/004  uudd   0.057                                  2.30
102/012/003  uud    0.074                                  2.30
400/010/001  uudd   0.080                                  2.26

The order that is called the lowest from here on, polymorph S659
ud in 100/011/002
It lies 0.000 meV a primitive cell above ud in 100/020/001, and is taken because a near-tie goes to the earlier supercell in a fixed list, and to parallel spins.

Heisenberg fit, E = −Σ J s·s′ over pairs of unit spins within 13.67 Å, polymorph S659: 24 orders, rms energy 0.088 meV, rms miss of an order that is left out 0.000 meV
pair   distance (Å)  pairs a cell  J (meV)  error (meV)
Cr–Cr  4.95–4.95     1             0.078    0.000
Cr–Cr  5.24–5.24     1             -0.023   0.000
Cr–Cr  7.20–7.21     2             0.001    0.000
Cr–Cr  9.90–9.90     1             0.000    0.000
Cr–Cr  10.47–10.47   1             0.000    0.000
Cr–Cr  11.20–11.21   2             -0.000   0.000
Cr–Cr  11.58–11.59   2             0.000    0.000
Cr–Cr  13.08–13.08   1             0.000    0.000
Cr–Cr  13.45–13.45   1             -0.000   0.000
Cr–Cr  13.52–13.52   1             0.000    0.000

Our DFT code, HSE06, polymorph S659, the lowest order, run in supercell 100/011/002
Crystal: 48 atoms, lattice volume = 669.160 Å³
Magnetization: 0.0000 μB (194.0000 up, 194.0000 down)
Absolute magnetization: 4.5963 μB (∫|ρ↑−ρ↓|, with the PAW one-centre terms)
E sigma→0 (E₀):  -59315.122240 eV

Our DFT code, HSE06, polymorph S659, a rival (uu in 100/011/002), run in supercell 100/011/002
Crystal: 48 atoms, lattice volume = 669.160 Å³
Magnetization: 4.0000 μB (196.0000 up, 192.0000 down)
Absolute magnetization: 4.5968 μB (∫|ρ↑−ρ↓|, with the PAW one-centre terms)
E sigma→0 (E₀):  -59315.122026 eV

That rival above the lowest order, polymorph S659. It is the closest among the orders that fit one supercell with the lowest, kept their moments before the hybrid and differ from it in the fitted pairs' alignments. The hybrid's difference is rounded to a hundredth of a meV
functional  meV a primitive cell
r²SCAN+U    0.043
HSE06       0.110
other orders that lie below that rival in r²SCAN+U and weren't run in HSE06: 5, the nearest within 0.000 meV of the lowest

No Monte Carlo for polymorph S659, as the fit doesn't determine the couplings: the orders' rms energy is under a tenth of a meV
range of the orders' energies, a spin, over k_B (K): 2.35

The lowest order after its own relaxation in r²SCAN+U+D4, polymorph S659. A supercell has its own k-mesh, so this energy doesn't compare with the primitive cell's
state         atoms  volume (Å³ an atom)  space group  E (eV)        gap (eV)  moments (μB)
lowest order  48     13.941               P1           -59430.77898  2.342     Cr +1.65,-1.65


Our DFT code, the lowest of the runs with spin–orbit coupling, polymorph S659. Fully relativistic potentials give this energy a zero of its own.
  R²SCAN+U gives a shell that isn't half full too little orbital moment, in an f shell by several times, so its orbital and total
  moments here are unreliable
Magnetization: |M| = 0.0000 μB,  M = (-0.0000, -0.0000, -0.0000) μB
E sigma→0 (E₀):  -59416.165261 eV
--- Hubbard shell moments (per corrected site; Tr N in electrons; μ in μ_B) ---
  shell 0 (Cr): Tr N=3.8277  μ_S=(+0.4831, +1.2580, +1.4741)  μ_L=(-0.0111, -0.0282, -0.0332)  μ=(+0.4720, +1.2298, +1.4410)
  shell 1 (Cr): Tr N=3.8277  μ_S=(-0.4831, -1.2580, -1.4741)  μ_L=(+0.0111, +0.0282, +0.0332)  μ=(-0.4720, -1.2298, -1.4410)

Our DFT code, high-frequency dielectric tensor by linear response in HSE06, polymorph S659, and the hybrid's share of exact exchange
  2.229   -0.004    0.020
 -0.004    2.233   -0.013
  0.020   -0.013    2.140
3 / trace = 3 / 6.602 = 0.454

On the structure relaxed in r2SCAN+EpsX+D4, polymorph S659 (48 atoms, P1, 13.75 Å³ an atom). The gaps are between the points of a coarse k-mesh, and so are upper limits
method and order                E (eV)        gap (eV)  net moment (μB)  moments (μB)
r2SCAN+EpsX+D4, lowest order    -59379.33138  7.961     0.0              Cr +1.58,-1.58
r2SCAN+EpsX+D4, parallel spins  -59379.33109  7.864     4.0              Cr +1.58,+1.58
HSE06+D4, lowest order          -59318.54488  3.599     0.0              Cr +1.52,-1.52

The lowest order's own cell after that relaxation, and its moments over 0.3 μB, polymorph S659
a =  -4.9398  -0.0003   0.0188  (Å; length 4.940)
b =  -0.0741  10.3644   0.0255  (Å; length 10.365)
c =   1.3245  -3.3800 -12.9045  (Å; length 13.405)
element  fractional position   moment (μB)
Cr       0.2416 0.1383 0.3451  +1.58
Cr       0.2416 0.6382 0.3450  -1.58

Starting structure, polymorph F1-16, as r²SCAN+rVV10 relaxed it
atoms  volume (Å³ an atom)
48     13.551

Our DFT code, linear response in r²SCAN+U, polymorph F1-16, in a first state, with U in = Cr 4.0 eV, cell repeated 2×1×1
Crystal: 96 atoms, lattice volume = 1300.906 Å³
Cr (atom 44 and its equivalents): n₀ = 3.8594, χ₀ = -0.4625 eV⁻¹, χ = -0.1317 eV⁻¹, U = 5.431 eV
Cr (atom 45 and its equivalents): n₀ = 3.8663, χ₀ = -0.4628 eV⁻¹, χ = -0.1307 eV⁻¹, U = 5.488 eV

Our DFT code, linear response in r²SCAN+U, polymorph F1-16, in the lowest state of the search below, with U in = Cr 5.46 eV, cell repeated 2×1×1
Crystal: 96 atoms, lattice volume = 1300.906 Å³
Cr (atom 44 and its equivalents): n₀ = 3.8273, χ₀ = -0.4526 eV⁻¹, χ = -0.1302 eV⁻¹, U = 5.470 eV
Cr (atom 45 and its equivalents): n₀ = 3.8348, χ₀ = -0.4529 eV⁻¹, χ = -0.1292 eV⁻¹, U = 5.530 eV

U by element, polymorph F1-16. The U used comes from the state before the last search, as the mean over that element's sites, and the last column is how far it moves when recalculated in that search's lowest state
element  U used (eV)  from             change (eV)
Cr       5.46         linear response  0.04

Occupation-matrix control in r²SCAN+U, polymorph F1-16, Cr with 1 electrons: 5 of 5 starts converged (the shell has 5 high-spin fillings), and the lowest 5 are listed
start            above lowest (eV an ion)  gap (eV)  moments (μB)
↑ xy, ↓ none     0.0000                    1.46      F |m| 0.00 to 0.12 Cr +1.03,+1.03
↑ z2, ↓ none     0.0000                    1.46      F |m| 0.00 to 0.12 Cr +1.03,+1.03
↑ x2-y2, ↓ none  0.1774                    1.25      F |m| 0.00 to 0.12 Cr +1.03,+1.04
↑ yz, ↓ none     0.3862                    1.15      Cr +1.01,+1.03
↑ xz, ↓ none     0.3863                    1.16      Cr +1.01,+1.03

Our DFT code, U-ramping in r²SCAN+U, polymorph F1-16 (some columns)
ramp step   1: up U = 0.0000 eV  F+E_penalty+E_count = -59437.97712575 eV  (n_scf = 23, accepted)
ramp step   2: up U = 0.2500 eV  F+E_penalty+E_count = -59437.47405502 eV  (n_scf = 11, accepted)
ramp step   3: up U = 0.5000 eV  F+E_penalty+E_count = -59436.97180718 eV  (n_scf = 11, accepted)
ramp step   4: up U = 1.0000 eV  F+E_penalty+E_count = -59435.96982469 eV  (n_scf = 12, accepted)
ramp step   5: up U = 1.5000 eV  F+E_penalty+E_count = -59434.97128889 eV  (n_scf = 12, accepted)
ramp step   6: up U = 2.2500 eV  F+E_penalty+E_count = -59433.48027158 eV  (n_scf = 13, accepted)
ramp step   7: up U = 3.0000 eV  F+E_penalty+E_count = -59431.99797537 eV  (n_scf = 14, accepted)
ramp step   8: up U = 3.7500 eV  F+E_penalty+E_count = -59430.52525258 eV  (n_scf = 14, accepted)
ramp step   9: up U = 4.5000 eV  F+E_penalty+E_count = -59429.06325857 eV  (n_scf = 15, accepted)
ramp step  10: up U = 5.2500 eV  F+E_penalty+E_count = -59427.61360136 eV  (n_scf = 17, accepted)
ramp step  11: up U = 5.4600 eV  F+E_penalty+E_count = -59427.21020043 eV  (n_scf = 14, accepted)

The routes to the ground state at that U, polymorph F1-16. Each is named for its start, which the run is free to leave. The fillings tried have the nominal charge's count of electrons, or one within an electron of it. Where none of them beat the state that the search began with, an element's lowest filling is that state's
route                          E (eV)        gap (eV)  moments (μB)
lowest of all                  -59427.2102   1.45      F |m| 0.00 to 0.12 Cr +1.03,+1.04
each element's lowest filling  -59427.21019  1.456     F |m| 0.00 to 0.12 Cr +1.03,+1.04
Our code's search              -59427.20789  1.454     F |m| 0.00 to 0.12 Cr +1.03,-1.04
U-ramping                      -59427.2102   1.45      F |m| 0.00 to 0.12 Cr +1.03,+1.04

Unlike fillings after relaxation of the cell and atoms in r²SCAN+U+D4, polymorph F1-16. The spin orders are calculated on filling 1
state      atoms  volume (Å³ an atom)  space group  E (eV)        gap (eV)  moments (μB)
filling 1  48     14.123               P1           -59429.16503  1.345     F |m| 0.00 to 0.13 Cr +1.06,+1.07
filling 2  48     14.122               P1           -59428.8778   1.163     F |m| 0.00 to 0.13 Cr +1.08,+1.07

The same in HSE06+D4, polymorph F1-16
state      E (eV)        gap (eV)  moments (μB)
filling 1  -59319.39021  2.997     Cr +0.85,+0.84
filling 2  -59319.29936  2.898     Cr +0.85,+0.84

The primitive cell to which the supercells and wavevectors below refer, and its spins, polymorph F1-16
a =   5.4073   0.2054  -0.0323  (Å; length 5.411)
b =  -2.0726   9.1889   0.0192  (Å; length 9.420)
c =   2.7422  -3.5380  13.5087  (Å; length 14.231)
element  fractional position   moment (μB)
Cr       0.6608 0.7483 0.1039  +1.06
Cr       0.5050 0.8579 0.4398  +1.07

Collinear spin orders in r²SCAN+U, polymorph F1-16: the lowest 14 of 15, each against parallel spins in its own supercell (rows of the matrix on the primitive cell)
supercell    spins  above parallel (meV a primitive cell)  gap (eV)
101/011/002  uudd   -0.407                                 1.36
101/010/002  uudd   -0.407                                 1.36
100/020/001  uudd   -0.001                                 1.33
100/011/002  uudd   -0.001                                 1.33
100/010/002  uudd   0.000                                  1.33
101/011/002  uuud   0.856                                  1.36
101/010/002  uuud   0.856                                  1.36
100/011/002  uuud   1.005                                  1.33
100/010/002  uuud   1.006                                  1.33
101/010/002  uddu   1.600                                  1.37
101/011/002  uddu   1.600                                  1.37
100/020/001  uddu   2.010                                  1.34
100/011/002  uddu   2.010                                  1.34
100/010/002  uddu   2.010                                  1.33

The order that is called the lowest from here on, polymorph F1-16
uudd in 101/010/002
It lies 0.000 meV a primitive cell above uudd in 101/011/002, and is taken because a near-tie goes to the earlier supercell in a fixed list, and to parallel spins.

Heisenberg fit, E = −Σ J s·s′ over pairs of unit spins within 10.53 Å, polymorph F1-16: 15 orders, rms energy 1.294 meV, rms miss of an order that is left out 0.026 meV
pair   distance (Å)  pairs a cell  J (meV)         error (meV)
Cr–Cr  4.55–4.55     1             1.006           0.006
Cr–Cr  5.41–5.41     2             -0.100          0.003
Cr–Cr  6.93–6.93     1             0.002           0.028
Cr–Cr  7.21–7.21     1             not determined
Cr–Cr  9.42–9.42     2             -0.001          0.003
Cr–Cr  9.97–9.99     4             0.000           0.002
Cr–Cr  10.31–10.31   1             not determined

Our DFT code, HSE06, polymorph F1-16, the lowest order, run in supercell 101/010/002
Crystal: 96 atoms, lattice volume = 1355.831 Å³
Magnetization: 0.0000 μB (388.0000 up, 388.0000 down)
Absolute magnetization: 5.4365 μB (∫|ρ↑−ρ↓|, with the PAW one-centre terms)
E sigma→0 (E₀):  -118631.735198 eV

Our DFT code, HSE06, polymorph F1-16, a rival (uu in 100/010/001), run in supercell 101/010/002
Crystal: 96 atoms, lattice volume = 1355.831 Å³
Magnetization: 4.0000 μB (390.0000 up, 386.0000 down)
Absolute magnetization: 5.4471 μB (∫|ρ↑−ρ↓|, with the PAW one-centre terms)
E sigma→0 (E₀):  -118631.732887 eV


Classical Monte Carlo on the fitted couplings, without anisotropy, polymorph F1-16. Those that aren't determined keep the damped fit's own values. The order parameter m is the root of the spins' share in their strongest wavevector, and the other columns are the largest cell's. χ is from the net moment's mean square with nothing subtracted, so in a cell with a net moment it grows with the cell
T (K)   m, 480 spins  m, 1344 spins  m, 3840 spins  C (k_B a spin)  χ (μB/T a spin)  net moment / saturation  wavevector
0.0936  0.401         0.384          0.274          0.96            0.128            0.003                    0.5 0.5 0.125
0.124   0.389         0.312          0.255          0.94            0.114            0.004                    0.5 0.5 0.125
0.165   0.381         0.308          0.240          0.75            0.117            0.004                    0.5 0.5 0.125
0.219   0.395         0.302          0.209          1.12            0.111            0.005                    0.5 0.5 0.25
0.29    0.372         0.273          0.210          1.28            0.121            0.006                    0.5 0.5 0.25

Peaks in that Monte Carlo, polymorph F1-16
spins  peak of m's variance (K)  maximum of smoothed C (K)  its height (k_B a spin)
480    0.12                      0.901                      1.08
1344   0.11                      0.0936                     1.08
3840   0.13                      0.29                       1.11
peak of m's variance for 8 sets of couplings drawn from the fit's errors, each cooled through half as many temperatures, 480 spins (K): 0.23, 0.2, 0.1, 0.2, 0.23, 0.24, 0.12, 0.32
their standard deviation (K): 0.07
m at the lowest temperature (0.0936 K), from the smallest cell to the largest: 0.401, 0.384, 0.274
the largest cell's strongest wavevector at the 5 temperatures below the peak: 0.5 0.5 0.125 at 3; 0.5 0.417 0.625 at 1; 0.5 0.5 0.5 at 1
its highest m there: 0.290, too low to establish an order with one wavevector

The lowest order after its own relaxation in r²SCAN+U+D4, polymorph F1-16. A supercell has its own k-mesh, so this energy doesn't compare with the primitive cell's
state         atoms  volume (Å³ an atom)  space group  E (eV)         gap (eV)  moments (μB)
lowest order  96     14.123               P1           -118858.33197  1.363     F |m| 0.00 to 0.13 Cr +1.06,+1.07,-1.06,-1.07


Our DFT code, the lowest of the runs with spin–orbit coupling, polymorph F1-16. Fully relativistic potentials give this energy a zero of its own.
  R²SCAN+U gives a shell that isn't half full too little orbital moment, in an f shell by several times, so its orbital and total
  moments here are unreliable
Magnetization: |M| = 0.0000 μB,  M = (-0.0000, -0.0000, -0.0000) μB
E sigma→0 (E₀):  -118829.222488 eV
--- Hubbard shell moments (per corrected site; Tr N in electrons; μ in μ_B) ---
  shell 0 (Cr): Tr N=3.8225  μ_S=(-0.1171, -0.6938, +1.0773)  μ_L=(+0.0027, +0.0192, -0.0205)  μ=(-0.1144, -0.6746, +1.0568)
  shell 1 (Cr): Tr N=3.8292  μ_S=(-0.1191, -0.7056, +1.0962)  μ_L=(+0.0025, +0.0098, -0.0238)  μ=(-0.1166, -0.6958, +1.0724)
  shell 2 (Cr): Tr N=3.8225  μ_S=(+0.1171, +0.6938, -1.0773)  μ_L=(-0.0027, -0.0192, +0.0205)  μ=(+0.1144, +0.6746, -1.0568)
  shell 3 (Cr): Tr N=3.8292  μ_S=(+0.1191, +0.7056, -1.0962)  μ_L=(-0.0025, -0.0098, +0.0238)  μ=(+0.1166, +0.6958, -1.0724)



Our DFT code, high-frequency dielectric tensor by linear response in HSE06, polymorph F1-16, and the hybrid's share of exact exchange
  2.241   -0.001   -0.006
 -0.001    2.163   -0.006
 -0.006   -0.006    2.149
3 / trace = 3 / 6.553 = 0.458

On the structure relaxed in r2SCAN+EpsX+D4, polymorph F1-16 (96 atoms, P1, 13.914 Å³ an atom). The gaps are between the points of a coarse k-mesh, and so are upper limits
method and order                E (eV)         gap (eV)  net moment (μB)  moments (μB)
r2SCAN+EpsX+D4, lowest order    -118755.06704  7.026     0.0              Cr +0.85,+0.85,-0.85,-0.85
r2SCAN+EpsX+D4, parallel spins  -118755.06588  7.006     4.0              Cr +0.85,+0.85,+0.85,+0.85
HSE06+D4, lowest order          -118638.28165  3.205     0.0              Cr +0.79,+0.79,-0.79,-0.79

The lowest order's own cell after that relaxation, and its moments over 0.3 μB, polymorph F1-16
a =  -2.0972   9.1657   0.0319  (Å; length 9.403)
b = -10.7072  -0.3564   0.1133  (Å; length 10.714)
c =  -2.6822  -3.7119  13.5327  (Å; length 14.287)
element  fractional position   moment (μB)
Cr       0.7505 0.1149 0.1038  +0.85
Cr       0.8534 0.0295 0.4390  +0.85
Cr       0.7505 0.6149 0.1038  -0.85
Cr       0.8534 0.5295 0.4390  -0.85

Starting structure, polymorph F2-16, as r²SCAN+rVV10 relaxed it
atoms  volume (Å³ an atom)
48     13.309

Our DFT code, linear response in r²SCAN+U, polymorph F2-16, in a first state, with U in = Cr 4.0 eV, cell repeated 2×1×1
Crystal: 96 atoms, lattice volume = 1277.645 Å³
Cr (atom 44 and its equivalents): n₀ = 3.8561, χ₀ = -0.4618 eV⁻¹, χ = -0.1315 eV⁻¹, U = 5.436 eV
Cr (atom 45 and its equivalents): n₀ = 3.8648, χ₀ = -0.4632 eV⁻¹, χ = -0.1309 eV⁻¹, U = 5.479 eV

Our DFT code, linear response in r²SCAN+U, polymorph F2-16, in the lowest state of the search below, with U in = Cr 5.46 eV, cell repeated 2×1×1
Crystal: 96 atoms, lattice volume = 1277.645 Å³
Cr (atom 44 and its equivalents): n₀ = 3.8240, χ₀ = -0.4519 eV⁻¹, χ = -0.1300 eV⁻¹, U = 5.480 eV
Cr (atom 45 and its equivalents): n₀ = 3.8336, χ₀ = -0.4534 eV⁻¹, χ = -0.1293 eV⁻¹, U = 5.529 eV

U by element, polymorph F2-16. The U used comes from the state before the last search, as the mean over that element's sites, and the last column is how far it moves when recalculated in that search's lowest state
element  U used (eV)  from             change (eV)
Cr       5.46         linear response  0.04

Occupation-matrix control in r²SCAN+U, polymorph F2-16, Cr with 1 electrons: 5 of 5 starts converged (the shell has 5 high-spin fillings), and the lowest 5 are listed
start            above lowest (eV an ion)  gap (eV)  moments (μB)
↑ xy, ↓ none     0.0000                    1.22      F |m| 0.00 to 0.12 Cr +1.03,+1.04
↑ x2-y2, ↓ none  0.0000                    1.21      F |m| 0.00 to 0.12 Cr +1.03,+1.04
↑ z2, ↓ none     0.0000                    1.22      F |m| 0.00 to 0.12 Cr +1.03,+1.04
↑ xz, ↓ none     0.3962                    0.70      Cr +1.01,+1.01
↑ yz, ↓ none     0.3962                    0.70      Cr +1.01,+1.01

Our DFT code, U-ramping in r²SCAN+U, polymorph F2-16 (some columns)
ramp step   1: up U = 0.0000 eV  F+E_penalty+E_count = -59438.03283939 eV  (n_scf = 25, accepted)
ramp step   2: up U = 0.2500 eV  F+E_penalty+E_count = -59437.52976666 eV  (n_scf = 12, accepted)
ramp step   3: up U = 0.5000 eV  F+E_penalty+E_count = -59437.02757187 eV  (n_scf = 11, accepted)
ramp step   4: up U = 1.0000 eV  F+E_penalty+E_count = -59436.02578329 eV  (n_scf = 12, accepted)
ramp step   5: up U = 1.5000 eV  F+E_penalty+E_count = -59435.02749829 eV  (n_scf = 12, accepted)
ramp step   6: up U = 2.2500 eV  F+E_penalty+E_count = -59433.53690146 eV  (n_scf = 13, accepted)
ramp step   7: up U = 3.0000 eV  F+E_penalty+E_count = -59432.05505330 eV  (n_scf = 14, accepted)
ramp step   8: up U = 3.7500 eV  F+E_penalty+E_count = -59430.58280603 eV  (n_scf = 14, accepted)
ramp step   9: up U = 4.5000 eV  F+E_penalty+E_count = -59429.12133587 eV  (n_scf = 15, accepted)
ramp step  10: up U = 5.2500 eV  F+E_penalty+E_count = -59427.67230279 eV  (n_scf = 16, accepted)
ramp step  11: up U = 5.4600 eV  F+E_penalty+E_count = -59427.26910835 eV  (n_scf = 14, accepted)

The routes to the ground state at that U, polymorph F2-16. Each is named for its start, which the run is free to leave. The fillings tried have the nominal charge's count of electrons, or one within an electron of it. Where none of them beat the state that the search began with, an element's lowest filling is that state's
route                          E (eV)        gap (eV)  moments (μB)
lowest of all                  -59427.26911  1.206     F |m| 0.00 to 0.12 Cr +1.03,+1.04
each element's lowest filling  -59427.26911  1.209     F |m| 0.00 to 0.12 Cr +1.03,+1.04
Our code's search              -59427.26827  1.208     F |m| 0.00 to 0.12 Cr +1.03,-1.04
U-ramping                      -59427.26911  1.206     F |m| 0.00 to 0.12 Cr +1.03,+1.04

The state that goes on, after relaxation of the cell and atoms in r²SCAN+U+D4, polymorph F2-16
state      atoms  volume (Å³ an atom)  space group  E (eV)        gap (eV)  moments (μB)
filling 1  48     13.792               Cm           -59429.21568  1.123     F |m| 0.00 to 0.13 Cr +1.06,+1.07

The primitive cell to which the supercells and wavevectors below refer, and its spins, polymorph F2-16
a =   5.4120   0.0218  -0.0509  (Å; length 5.412)
b =  -0.0459  11.4046   0.0832  (Å; length 11.405)
c =  -2.5889  -4.4410  10.7178  (Å; length 11.887)
element  fractional position   moment (μB)
Cr       0.5086 0.9533 0.0196  +1.06
Cr       0.8882 0.5358 0.7779  +1.07

Collinear spin orders in r²SCAN+U, polymorph F2-16: the lowest 11 of 11, each against parallel spins in its own supercell (rows of the matrix on the primitive cell)
supercell    spins  above parallel (meV a primitive cell)  gap (eV)
101/010/002  uudd   -0.049                                 1.14
101/010/002  uddu   -0.044                                 1.14
100/010/002  uddu   -0.001                                 1.11
100/011/002  uddu   -0.000                                 1.11
100/020/001  uudd   -0.000                                 1.11
101/010/002  uuud   0.182                                  1.14
100/010/002  uuud   0.384                                  1.11
100/020/001  uddu   0.766                                  1.11
100/010/002  uudd   0.767                                  1.11
100/011/002  uudd   0.767                                  1.11
100/010/001  ud     0.767                                  1.11

The order that is called the lowest from here on, polymorph F2-16
uudd in 101/010/002

Heisenberg fit, E = −Σ J s·s′ over pairs of unit spins within 9.43 Å, polymorph F2-16: 11 orders, rms energy 0.480 meV, rms miss of an order that is left out 0.005 meV
pair   distance (Å)  pairs a cell  J (meV)         error (meV)
Cr–Cr  5.27–5.27     2             0.192           0.003
Cr–Cr  5.41–5.41     2             -0.107          0.001
Cr–Cr  8.56–8.56     2             0.000           0.001
Cr–Cr  8.79–8.79     1             0.001           0.001
Cr–Cr  9.29–9.30     2             not determined

Our DFT code, HSE06, polymorph F2-16, the lowest order, run in supercell 101/010/002
Crystal: 96 atoms, lattice volume = 1324.027 Å³
Magnetization: 0.0000 μB (388.0000 up, 388.0000 down)
Absolute magnetization: 5.4422 μB (∫|ρ↑−ρ↓|, with the PAW one-centre terms)
E sigma→0 (E₀):  -118631.409086 eV

Our DFT code, HSE06, polymorph F2-16, a rival (uddu in 101/010/002), run in supercell 101/010/002
Crystal: 96 atoms, lattice volume = 1324.027 Å³
Magnetization: 0.0000 μB (388.0000 up, 388.0000 down)
Absolute magnetization: 5.4422 μB (∫|ρ↑−ρ↓|, with the PAW one-centre terms)
E sigma→0 (E₀):  -118631.409087 eV

That rival above the lowest order, polymorph F2-16. It is the closest among the orders that fit one supercell with the lowest, kept their moments before the hybrid and differ from it in the fitted pairs' alignments. The hybrid's difference is rounded to a hundredth of a meV
functional  meV a primitive cell
r²SCAN+U    0.005
HSE06       -0.000

Classical Monte Carlo on the fitted couplings, without anisotropy, polymorph F2-16. Those that aren't determined keep the damped fit's own values. The order parameter m is the root of the spins' share in their strongest wavevector, and the other columns are the largest cell's. χ is from the net moment's mean square with nothing subtracted, so in a cell with a net moment it grows with the cell
T (K)   m, 320 spins  m, 1008 spins  m, 4000 spins  C (k_B a spin)  χ (μB/T a spin)  net moment / saturation  wavevector
0.0462  0.301         0.300          0.214          0.90            0.235            0.003                    0.35 0.7 0.1
0.0614  0.291         0.278          0.179          1.12            0.244            0.003                    0.35 0.4 0.5
0.0814  0.289         0.253          0.169          0.99            0.246            0.004                    0.35 0.7 0.1
0.108   0.274         0.246          0.155          1.04            0.267            0.005                    0.35 0.3 0.5
0.143   0.269         0.232          0.141          1.20            0.3              0.006                    0.35 0.8 0.1
0.19    0.257         0.212          0.124          0.95            0.321            0.007                    0.35 0 0.7

Peaks in that Monte Carlo, polymorph F2-16
spins  peak of m's variance (K)  maximum of smoothed C (K)  its height (k_B a spin)
320    0.05                      0.134                      1.13
1008   0.06                      0.253                      1.30
4000   0.08                      0.271                      1.20
peak of m's variance for 8 sets of couplings drawn from the fit's errors, each cooled through half as many temperatures, 320 spins (K): 0.07, 0.17, 0.13, 0.05, 0.16, 0.05, 0.05, 0.11
their standard deviation (K): 0.05
m at the lowest temperature (0.0462 K), from the smallest cell to the largest: 0.301, 0.300, 0.214
the largest cell's strongest wavevector at the 8 temperatures below the peak: 0.35 0.4 0.5 at 2; 0.35 0.3 0.6 at 2; 0.35 0.7 0.1 at 1; 0.35 0.5 0.4 at 1; others at 2
its highest m there: 0.214, too low to establish an order with one wavevector

The lowest order after its own relaxation in r²SCAN+U+D4, polymorph F2-16. A supercell has its own k-mesh, so this energy doesn't compare with the primitive cell's
state         atoms  volume (Å³ an atom)  space group  E (eV)         gap (eV)  moments (μB)
lowest order  96     13.792               Cm           -118858.43233  1.142     F |m| 0.00 to 0.13 Cr +1.06,+1.07,-1.06,-1.07


Our DFT code, the lowest of the runs with spin–orbit coupling, polymorph F2-16. Fully relativistic potentials give this energy a zero of its own.
  R²SCAN+U gives a shell that isn't half full too little orbital moment, in an f shell by several times, so its orbital and total
  moments here are unreliable
Magnetization: |M| = 0.0000 μB,  M = (-0.0000, +0.0000, -0.0000) μB
E sigma→0 (E₀):  -118829.298985 eV
--- Hubbard shell moments (per corrected site; Tr N in electrons; μ in μ_B) ---
  shell 0 (Cr): Tr N=3.8201  μ_S=(+1.2900, +0.0130, -0.0102)  μ_L=(-0.0275, -0.0003, +0.0002)  μ=(+1.2625, +0.0127, -0.0100)
  shell 1 (Cr): Tr N=3.8285  μ_S=(+1.3154, +0.0133, -0.0104)  μ_L=(-0.0274, -0.0002, +0.0003)  μ=(+1.2879, +0.0130, -0.0101)
  shell 2 (Cr): Tr N=3.8201  μ_S=(-1.2900, -0.0130, +0.0102)  μ_L=(+0.0275, +0.0003, -0.0002)  μ=(-1.2625, -0.0127, +0.0100)
  shell 3 (Cr): Tr N=3.8285  μ_S=(-1.3154, -0.0133, +0.0104)  μ_L=(+0.0274, +0.0002, -0.0003)  μ=(-1.2879, -0.0130, +0.0101)
